# Tests for magnetic moments: Sc5Sb2H21

The nominal charges in Sc5Sb2H21 are Sc +3, Sb +3 and H -1.

Fixed total moments in r²SCAN, polymorph S151. The parallel start kept small moments, so its end isn't the state with M = 0
M (μB a cell)  E (eV)        above that end (meV a cell)
1.4            -48091.72839  32.27
2.8            -48091.54037  220.29
5.6            -48089.381    2379.65
11.2           -48082.61939  9141.27
22.4           -48062.38259  29378.06

Our DFT code, spin-polarised r²SCAN, polymorph S183, seeded moments: parallel (some lines and columns)
Crystal: 56 atoms, lattice volume = 692.776 Å³
Starting moments: Σ|m| = 56 μB on 56 of 56 sites
SCF iter   1: F=-47882.933130 eV  dr2=2.37e2  M=8.023 μB ∫|m|=9.757 μB
SCF iter   2: F=-48028.293455 eV  dr2=8.23e1  M=4.296 μB ∫|m|=5.620 μB
SCF iter  15: F=-48091.650603 eV  dr2=1.06e-3  M=0.000 μB ∫|m|=0.059 μB
SCF iter  29: F=-48091.651039 eV  dr2=7.83e-11  M=-0.000 μB ∫|m|=0.000 μB
SCF converged after 29 iterations
Magnetization: -0.0000 μB (106.0000 up, 106.0000 down)
Absolute magnetization: 0.0001 μB (∫|ρ↑−ρ↓|, with the PAW one-centre terms)
E sigma→0 (E₀):  -48091.651037 eV

Our DFT code, spin-polarised r²SCAN, polymorph S183, seeded moments: opposed 1 (some lines and columns)
Crystal: 56 atoms, lattice volume = 692.776 Å³
Starting moments: Σ|m| = 56 μB on 56 of 56 sites
SCF iter   1: F=-47904.904794 eV  dr2=2.12e2  M=0.977 μB ∫|m|=12.471 μB
SCF iter   2: F=-48029.309942 eV  dr2=7.99e1  M=0.100 μB ∫|m|=8.748 μB
SCF iter  14: F=-48091.650596 eV  dr2=1.55e-3  M=0.000 μB ∫|m|=0.066 μB
SCF iter  27: F=-48091.651039 eV  dr2=2.95e-10  M=0.000 μB ∫|m|=0.000 μB
SCF converged after 27 iterations
Magnetization: 0.0000 μB (106.0000 up, 106.0000 down)
Absolute magnetization: 0.0002 μB (∫|ρ↑−ρ↓|, with the PAW one-centre terms)
E sigma→0 (E₀):  -48091.651037 eV

Our DFT code, spin-polarised r²SCAN, polymorph S183, seeded moments: opposed 2 (some lines and columns)
Crystal: 56 atoms, lattice volume = 692.776 Å³
Starting moments: Σ|m| = 56 μB on 56 of 56 sites
SCF iter   1: F=-47908.038369 eV  dr2=2.09e2  M=1.240 μB ∫|m|=11.620 μB
SCF iter   2: F=-48027.544395 eV  dr2=8.23e1  M=0.952 μB ∫|m|=8.009 μB
SCF iter  14: F=-48091.650656 eV  dr2=1.30e-3  M=0.000 μB ∫|m|=0.071 μB
SCF iter  27: F=-48091.651039 eV  dr2=1.35e-10  M=0.000 μB ∫|m|=0.000 μB
SCF converged after 27 iterations
Magnetization: 0.0000 μB (106.0000 up, 106.0000 down)
Absolute magnetization: 0.0002 μB (∫|ρ↑−ρ↓|, with the PAW one-centre terms)
E sigma→0 (E₀):  -48091.651037 eV

Our DFT code, spin-polarised r²SCAN, polymorph S3, seeded moments: parallel (some lines and columns)
Crystal: 56 atoms, lattice volume = 656.813 Å³
Starting moments: Σ|m| = 56 μB on 56 of 56 sites
SCF iter   1: F=-47870.690378 eV  dr2=2.59e2  M=8.785 μB ∫|m|=10.245 μB
SCF iter   2: F=-47996.444072 eV  dr2=1.24e2  M=4.683 μB ∫|m|=5.847 μB
SCF iter  13: F=-48092.039955 eV  dr2=1.11e-2  M=0.000 μB ∫|m|=0.201 μB
SCF iter  25: F=-48092.046042 eV  dr2=5.78e-11  M=-0.000 μB ∫|m|=0.000 μB
SCF converged after 25 iterations
Magnetization: -0.0000 μB (106.0000 up, 106.0000 down)
Absolute magnetization: 0.0001 μB (∫|ρ↑−ρ↓|, with the PAW one-centre terms)
E sigma→0 (E₀):  -48092.046041 eV

Our DFT code, spin-polarised r²SCAN, polymorph S3, seeded moments: opposed 1 (some lines and columns)
Crystal: 56 atoms, lattice volume = 656.813 Å³
Starting moments: Σ|m| = 56 μB on 56 of 56 sites
SCF iter   1: F=-47897.378029 eV  dr2=2.30e2  M=0.800 μB ∫|m|=11.981 μB
SCF iter   2: F=-48075.310844 eV  dr2=3.06e1  M=-0.315 μB ∫|m|=7.886 μB
SCF iter  13: F=-48092.045912 eV  dr2=2.57e-4  M=0.000 μB ∫|m|=0.034 μB
SCF iter  25: F=-48092.046042 eV  dr2=6.67e-11  M=0.000 μB ∫|m|=0.000 μB
SCF converged after 25 iterations
Magnetization: 0.0000 μB (106.0000 up, 106.0000 down)
Absolute magnetization: 0.0001 μB (∫|ρ↑−ρ↓|, with the PAW one-centre terms)
E sigma→0 (E₀):  -48092.046041 eV

Our DFT code, spin-polarised r²SCAN, polymorph S3, seeded moments: opposed 2 (some lines and columns)
Crystal: 56 atoms, lattice volume = 656.813 Å³
Starting moments: Σ|m| = 56 μB on 56 of 56 sites
SCF iter   1: F=-47890.982505 eV  dr2=2.37e2  M=-0.871 μB ∫|m|=11.209 μB
SCF iter   2: F=-48011.785457 eV  dr2=1.06e2  M=-0.363 μB ∫|m|=7.270 μB
SCF iter  14: F=-48092.039459 eV  dr2=8.88e-3  M=0.000 μB ∫|m|=0.255 μB
SCF iter  26: F=-48092.046042 eV  dr2=1.97e-10  M=0.000 μB ∫|m|=0.000 μB
SCF converged after 26 iterations
Magnetization: 0.0000 μB (106.0000 up, 106.0000 down)
Absolute magnetization: 0.0001 μB (∫|ρ↑−ρ↓|, with the PAW one-centre terms)
E sigma→0 (E₀):  -48092.046041 eV

Fixed total moments in r²SCAN, polymorph S377. The parallel start kept small moments, so its end isn't the state with M = 0
M (μB a cell)  E (eV)        above that end (meV a cell)
1.4            -48091.2796   67.94
2.8            -48090.91068  436.85
5.6            -48089.81784  1529.69
11.2           -48085.67839  5669.14
22.4           -48067.922    23425.54

Our DFT code, spin-polarised r²SCAN, polymorph S1, seeded moments: parallel (some lines and columns)
Crystal: 56 atoms, lattice volume = 620.758 Å³
Starting moments: Σ|m| = 56 μB on 56 of 56 sites
SCF iter   1: F=-47841.829656 eV  dr2=2.90e2  M=9.312 μB ∫|m|=10.679 μB
SCF iter   2: F=-48000.412694 eV  dr2=1.19e2  M=4.731 μB ∫|m|=5.858 μB
SCF iter  12: F=-48092.075251 eV  dr2=6.25e-5  M=0.000 μB ∫|m|=0.029 μB
SCF iter  22: F=-48092.075323 eV  dr2=2.58e-11  M=-0.000 μB ∫|m|=0.000 μB
SCF converged after 22 iterations
Magnetization: -0.0000 μB (106.0000 up, 106.0000 down)
Absolute magnetization: 0.0001 μB (∫|ρ↑−ρ↓|, with the PAW one-centre terms)
E sigma→0 (E₀):  -48092.075323 eV

Our DFT code, spin-polarised r²SCAN, polymorph S1, seeded moments: opposed 1 (some lines and columns)
Crystal: 56 atoms, lattice volume = 620.758 Å³
Starting moments: Σ|m| = 56 μB on 56 of 56 sites
SCF iter   1: F=-47870.344004 eV  dr2=2.59e2  M=1.247 μB ∫|m|=12.301 μB
SCF iter   2: F=-47998.272256 eV  dr2=1.21e2  M=0.445 μB ∫|m|=8.329 μB
SCF iter  14: F=-48092.073842 eV  dr2=1.12e-3  M=-0.000 μB ∫|m|=0.130 μB
SCF iter  26: F=-48092.075323 eV  dr2=4.10e-11  M=0.000 μB ∫|m|=0.000 μB
SCF converged after 26 iterations
Magnetization: 0.0000 μB (106.0000 up, 106.0000 down)
Absolute magnetization: 0.0001 μB (∫|ρ↑−ρ↓|, with the PAW one-centre terms)
E sigma→0 (E₀):  -48092.075323 eV

Our DFT code, spin-polarised r²SCAN, polymorph S1, seeded moments: opposed 2 (some lines and columns)
Crystal: 56 atoms, lattice volume = 620.758 Å³
Starting moments: Σ|m| = 56 μB on 56 of 56 sites
SCF iter   1: F=-47861.343147 eV  dr2=2.69e2  M=0.747 μB ∫|m|=11.794 μB
SCF iter   2: F=-48073.815294 eV  dr2=3.33e1  M=-0.096 μB ∫|m|=6.779 μB
SCF iter  13: F=-48092.075244 eV  dr2=1.41e-4  M=0.000 μB ∫|m|=0.029 μB
SCF iter  24: F=-48092.075323 eV  dr2=9.93e-11  M=0.000 μB ∫|m|=0.000 μB
SCF converged after 24 iterations
Magnetization: 0.0000 μB (106.0000 up, 106.0000 down)
Absolute magnetization: 0.0001 μB (∫|ρ↑−ρ↓|, with the PAW one-centre terms)
E sigma→0 (E₀):  -48092.075323 eV

Our DFT code, spin-polarised r²SCAN, polymorph S19, seeded moments: parallel (some lines and columns)
Crystal: 56 atoms, lattice volume = 680.695 Å³
Starting moments: Σ|m| = 56 μB on 56 of 56 sites
SCF iter   1: F=-47994.253480 eV  dr2=1.25e2  M=7.453 μB ∫|m|=9.194 μB
SCF iter   2: F=-48050.700687 eV  dr2=6.28e1  M=3.476 μB ∫|m|=5.254 μB
SCF iter  12: F=-48092.046748 eV  dr2=3.59e-2  M=0.470 μB ∫|m|=0.807 μB
SCF iter  22: F=-48092.064432 eV  dr2=1.02e-7  M=0.438 μB ∫|m|=0.549 μB
SCF converged after 22 iterations
Magnetization: 0.4384 μB (106.2192 up, 105.7808 down)
Absolute magnetization: 0.5535 μB (∫|ρ↑−ρ↓|, with the PAW one-centre terms)
E sigma→0 (E₀):  -48092.062199 eV

Our DFT code, spin-polarised r²SCAN, polymorph S19, seeded moments: opposed 1 (some lines and columns)
Crystal: 56 atoms, lattice volume = 680.695 Å³
Starting moments: Σ|m| = 56 μB on 56 of 56 sites
SCF iter   1: F=-48013.611400 eV  dr2=1.03e2  M=0.646 μB ∫|m|=12.315 μB
SCF iter   2: F=-48053.275325 eV  dr2=5.78e1  M=0.447 μB ∫|m|=8.448 μB
SCF iter  12: F=-48092.061714 eV  dr2=4.50e-3  M=-0.435 μB ∫|m|=0.547 μB
SCF iter  22: F=-48092.064432 eV  dr2=3.81e-8  M=-0.438 μB ∫|m|=0.549 μB
SCF converged after 22 iterations
Magnetization: -0.4384 μB (105.7808 up, 106.2192 down)
Absolute magnetization: 0.5535 μB (∫|ρ↑−ρ↓|, with the PAW one-centre terms)
E sigma→0 (E₀):  -48092.062200 eV

Our DFT code, spin-polarised r²SCAN, polymorph S19, seeded moments: opposed 2 (some lines and columns)
Crystal: 56 atoms, lattice volume = 680.695 Å³
Starting moments: Σ|m| = 56 μB on 56 of 56 sites
SCF iter   1: F=-48014.470619 eV  dr2=1.03e2  M=-0.066 μB ∫|m|=10.980 μB
SCF iter   2: F=-48072.949823 eV  dr2=3.34e1  M=0.002 μB ∫|m|=6.924 μB
SCF iter  12: F=-48092.063681 eV  dr2=1.80e-3  M=0.441 μB ∫|m|=0.562 μB
SCF iter  22: F=-48092.064432 eV  dr2=2.04e-8  M=0.438 μB ∫|m|=0.549 μB
SCF converged after 22 iterations
Magnetization: 0.4384 μB (106.2192 up, 105.7808 down)
Absolute magnetization: 0.5534 μB (∫|ρ↑−ρ↓|, with the PAW one-centre terms)
E sigma→0 (E₀):  -48092.062200 eV

Fixed total moments in r²SCAN, polymorph S19. The parallel start kept small moments, so its end isn't the state with M = 0
M (μB a cell)  E (eV)        above that end (meV a cell)
1.4            -48091.88831  173.89
2.8            -48091.21962  842.58
5.6            -48088.59406  3468.13
11.2           -48080.83957  11222.63
22.4           -48060.22797  31834.23

Fixed total moments in r²SCAN, polymorph S2. The parallel start kept small moments, so its end isn't the state with M = 0
M (μB a cell)  E (eV)        above that end (meV a cell)
1.4            -48092.22185  141.31
2.8            -48091.40815  955.02
5.6            -48088.60466  3758.50
11.2           -48081.08184  11281.32
22.4           -48060.18314  32180.02

Our DFT code, spin-polarised r²SCAN, polymorph S4, seeded moments: parallel (some lines and columns)
Crystal: 56 atoms, lattice volume = 627.665 Å³
Starting moments: Σ|m| = 56 μB on 56 of 56 sites
SCF iter   1: F=-47883.725977 eV  dr2=2.41e2  M=8.418 μB ∫|m|=9.994 μB
SCF iter   2: F=-48012.402676 eV  dr2=1.05e2  M=4.591 μB ∫|m|=6.057 μB
SCF iter  15: F=-48092.271860 eV  dr2=5.29e-2  M=0.224 μB ∫|m|=0.459 μB
SCF iter  28: F=-48092.314518 eV  dr2=1.40e-8  M=0.332 μB ∫|m|=0.464 μB
SCF converged after 28 iterations
Magnetization: 0.3319 μB (106.1659 up, 105.8341 down)
Absolute magnetization: 0.4743 μB (∫|ρ↑−ρ↓|, with the PAW one-centre terms)
E sigma→0 (E₀):  -48092.309214 eV

Our DFT code, spin-polarised r²SCAN, polymorph S4, seeded moments: opposed 1 (some lines and columns)
Crystal: 56 atoms, lattice volume = 627.665 Å³
Starting moments: Σ|m| = 56 μB on 56 of 56 sites
SCF iter   1: F=-47938.260554 eV  dr2=1.84e2  M=-0.859 μB ∫|m|=12.518 μB
SCF iter   2: F=-48036.401399 eV  dr2=7.80e1  M=-0.185 μB ∫|m|=8.602 μB
SCF iter  18: F=-48092.313113 eV  dr2=1.31e-3  M=-0.319 μB ∫|m|=0.481 μB
SCF iter  34: F=-48092.314518 eV  dr2=7.13e-8  M=-0.333 μB ∫|m|=0.465 μB
SCF converged after 34 iterations
Magnetization: -0.3331 μB (105.8335 up, 106.1665 down)
Absolute magnetization: 0.4745 μB (∫|ρ↑−ρ↓|, with the PAW one-centre terms)
E sigma→0 (E₀):  -48092.309217 eV

Our DFT code, spin-polarised r²SCAN, polymorph S4, seeded moments: opposed 2 (some lines and columns)
Crystal: 56 atoms, lattice volume = 627.665 Å³
Starting moments: Σ|m| = 56 μB on 56 of 56 sites
SCF iter   1: F=-47936.053695 eV  dr2=1.86e2  M=1.691 μB ∫|m|=11.793 μB
SCF iter   2: F=-48032.305913 eV  dr2=8.29e1  M=0.822 μB ∫|m|=7.780 μB
SCF iter  16: F=-48092.307760 eV  dr2=8.00e-3  M=0.288 μB ∫|m|=0.512 μB
SCF iter  31: F=-48092.314518 eV  dr2=5.38e-9  M=0.334 μB ∫|m|=0.465 μB
SCF converged after 31 iterations
Magnetization: 0.3338 μB (106.1669 up, 105.8331 down)
Absolute magnetization: 0.4745 μB (∫|ρ↑−ρ↓|, with the PAW one-centre terms)
E sigma→0 (E₀):  -48092.309218 eV

Fixed total moments in r²SCAN, polymorph S4. The parallel start kept small moments, so its end isn't the state with M = 0
M (μB a cell)  E (eV)        above that end (meV a cell)
1.4            -48092.151    158.22
2.8            -48091.37618  933.03
5.6            -48088.54005  3769.17
11.2           -48081.01377  11295.44
22.4           -48060.30081  32008.40

Fixed total moments in r²SCAN, polymorph S5. The parallel start kept small moments, so its end isn't the state with M = 0
M (μB a cell)  E (eV)        above that end (meV a cell)
1.4            -48091.68311  186.99
2.8            -48090.89057  979.53
5.6            -48088.72995  3140.15
11.2           -48081.58757  10282.53
22.4           -48061.12517  30744.93

Our DFT code, spin-polarised r²SCAN, polymorph S6, seeded moments: parallel (some lines and columns)
Crystal: 56 atoms, lattice volume = 603.083 Å³
Starting moments: Σ|m| = 56 μB on 56 of 56 sites
SCF iter   1: F=-47740.211070 eV  dr2=3.83e2  M=10.704 μB ∫|m|=11.642 μB
SCF iter   2: F=-48015.650100 eV  dr2=1.04e2  M=4.472 μB ∫|m|=5.868 μB
SCF iter  17: F=-48092.379252 eV  dr2=4.61e-4  M=0.017 μB ∫|m|=0.192 μB
SCF iter  32: F=-48092.379653 eV  dr2=1.03e-8  M=0.097 μB ∫|m|=0.116 μB
SCF converged after 32 iterations
Magnetization: 0.0966 μB (106.0483 up, 105.9517 down)
Absolute magnetization: 0.1166 μB (∫|ρ↑−ρ↓|, with the PAW one-centre terms)
E sigma→0 (E₀):  -48092.375505 eV

Our DFT code, spin-polarised r²SCAN, polymorph S6, seeded moments: opposed 1 (some lines and columns)
Crystal: 56 atoms, lattice volume = 603.083 Å³
Starting moments: Σ|m| = 56 μB on 56 of 56 sites
SCF iter   1: F=-47824.136557 eV  dr2=3.03e2  M=1.028 μB ∫|m|=13.309 μB
SCF iter   2: F=-48019.787187 eV  dr2=9.78e1  M=0.086 μB ∫|m|=8.491 μB
SCF iter  14: F=-48092.379562 eV  dr2=6.24e-5  M=-0.039 μB ∫|m|=0.157 μB
SCF iter  26: F=-48092.379653 eV  dr2=1.24e-9  M=-0.096 μB ∫|m|=0.115 μB
SCF converged after 26 iterations
Magnetization: -0.0963 μB (105.9519 up, 106.0481 down)
Absolute magnetization: 0.1163 μB (∫|ρ↑−ρ↓|, with the PAW one-centre terms)
E sigma→0 (E₀):  -48092.375506 eV

Our DFT code, spin-polarised r²SCAN, polymorph S6, seeded moments: opposed 2 (some lines and columns)
Crystal: 56 atoms, lattice volume = 603.083 Å³
Starting moments: Σ|m| = 56 μB on 56 of 56 sites
SCF iter   1: F=-47780.044839 eV  dr2=3.45e2  M=0.899 μB ∫|m|=13.172 μB
SCF iter   2: F=-48039.509515 eV  dr2=7.52e1  M=0.000 μB ∫|m|=7.056 μB
SCF iter  11: F=-48092.378030 eV  dr2=3.83e-3  M=0.094 μB ∫|m|=0.180 μB
SCF iter  21: F=-48092.379653 eV  dr2=1.54e-9  M=0.096 μB ∫|m|=0.115 μB
SCF converged after 21 iterations
Magnetization: 0.0959 μB (106.0479 up, 105.9521 down)
Absolute magnetization: 0.1159 μB (∫|ρ↑−ρ↓|, with the PAW one-centre terms)
E sigma→0 (E₀):  -48092.375505 eV

Fixed total moments in r²SCAN, polymorph S6. The parallel start kept small moments, so its end isn't the state with M = 0
M (μB a cell)  E (eV)        above that end (meV a cell)
1.4            -48092.12783  247.67
2.8            -48091.28433  1091.17
5.6            -48088.88154  3493.97
11.2           -48082.17315  10202.35
22.4           -48062.75248  29623.02

Fixed total moments in r²SCAN, polymorph S7. The parallel start kept small moments, so its end isn't the state with M = 0
M (μB a cell)  E (eV)        above that end (meV a cell)
1.4            -48091.68563  188.37
2.8            -48090.89691  977.10
5.6            -48088.77643  3097.57
11.2           -48081.55609  10317.91
22.4           -48061.13858  30735.43

Fixed total moments in r²SCAN, polymorph S8. The parallel start kept small moments, so its end isn't the state with M = 0
M (μB a cell)  E (eV)        above that end (meV a cell)
1.4            -48091.66404  194.71
2.8            -48091.06011  798.64
5.6            -48088.8112   3047.55
11.2           -48082.07201  9786.74
22.4           -48062.94663  28912.12
